# Excerpts of the DFT runs: Cr2SnCl10

Calculated with VASP (r²SCAN+rVV10).

The nominal charges in Cr2SnCl10 are Cr +3, Sn +4 and Cl -1.

VASP, the last line of OSZICAR for every state that had DFT:
polymorph S326, state S326, 13 atoms: 1 F= -.13299261E+03 E0= -.13299261E+03  d E =-.106673E-17  mag=     5.9998
    E0 / atoms = -132.99261 / 13 = -10.23020 eV
polymorph S327, state S327, 13 atoms: 1 F= -.13298980E+03 E0= -.13298980E+03  d E =-.583917E-76  mag=     5.9999
    E0 / atoms = -132.98980 / 13 = -10.22998 eV
polymorph S1, state S1, 26 atoms: 1 F= -.26591943E+03 E0= -.26591943E+03  d E =-.877171E-34  mag=    12.0002
    E0 / atoms = -265.91943 / 26 = -10.22767 eV
polymorph S4, state S4, 26 atoms: 1 F= -.26591194E+03 E0= -.26591194E+03  d E =-.157189E-50  mag=    12.0002
    E0 / atoms = -265.91194 / 26 = -10.22738 eV
polymorph S2, state S2, 52 atoms: 1 F= -.53178639E+03 E0= -.53178639E+03  d E =-.376877E-55  mag=    24.0002
    E0 / atoms = -531.78639 / 52 = -10.22666 eV
polymorph S6, state S6, 52 atoms: 1 F= -.53178593E+03 E0= -.53178593E+03  d E =-.172644E-12  mag=    24.0003
    E0 / atoms = -531.78593 / 52 = -10.22665 eV
polymorph S3, state S3, 52 atoms: 1 F= -.53178420E+03 E0= -.53178420E+03  d E =-.373964E-11  mag=    24.0012
    E0 / atoms = -531.78420 / 52 = -10.22662 eV
polymorph S8, state S8, 52 atoms: 1 F= -.53178092E+03 E0= -.53178092E+03  d E =-.536551E-16  mag=    23.9993
    E0 / atoms = -531.78092 / 52 = -10.22656 eV
polymorph S7, state S7, 52 atoms: 1 F= -.53178068E+03 E0= -.53178068E+03  d E =-.860174E-17  mag=    24.0013
    E0 / atoms = -531.78068 / 52 = -10.22655 eV
polymorph S5, state S5, 52 atoms: 1 F= -.53177796E+03 E0= -.53177796E+03  d E =-.701872E-16  mag=    24.0017
    E0 / atoms = -531.77796 / 52 = -10.22650 eV
polymorph S13, state S13, 52 atoms: 1 F= -.53176065E+03 E0= -.53176065E+03  d E =-.155711E-13  mag=    23.9990
    E0 / atoms = -531.76065 / 52 = -10.22617 eV
polymorph S12, state S12, 52 atoms: 1 F= -.53173751E+03 E0= -.53173751E+03  d E =-.110065E-61  mag=    24.0010
    E0 / atoms = -531.73751 / 52 = -10.22572 eV
polymorph S353, state S353, 13 atoms: 1 F= -.13275098E+03 E0= -.13275098E+03  d E =-.111546E-32  mag=     6.0000
    E0 / atoms = -132.75098 / 13 = -10.21161 eV

VASP's OSZICAR for state S2:
       N       E                     dE             d eps       ncg     rms          rms(c)
DAV:   1     0.994463934158E+04    0.99446E+04   -0.15780E+05 16732   0.540E+03
DAV:   2     0.363141175487E+04   -0.63132E+04   -0.54982E+04 15200   0.179E+03
DAV:   3     0.603479077899E+03   -0.30279E+04   -0.28300E+04 16992   0.805E+02
DAV:   4    -0.380602088511E+03   -0.98408E+03   -0.92546E+03 17744   0.544E+02
DAV:   5    -0.619574121120E+03   -0.23897E+03   -0.23064E+03 17840   0.333E+02
DAV:   6    -0.676674211054E+03   -0.57100E+02   -0.55152E+02 18080   0.175E+02    0.703E+01
DAV:   7    -0.508353514705E+03    0.16832E+03   -0.20830E+02 15696   0.147E+02    0.326E+01
DAV:   8    -0.527346143676E+03   -0.18993E+02   -0.19870E+02 18176   0.656E+01    0.300E+01
DAV:   9    -0.529394776706E+03   -0.20486E+01   -0.21177E+01 13640   0.664E+01    0.216E+01
DAV:  10    -0.530891887835E+03   -0.14971E+01   -0.23080E+01 18072   0.297E+01    0.101E+01
DAV:  11    -0.531521427122E+03   -0.62954E+00   -0.30490E+00 14720   0.247E+01    0.599E+00
DAV:  12    -0.531924681675E+03   -0.40325E+00   -0.32619E+00 18104   0.119E+01    0.439E+00
DAV:  13    -0.531801123330E+03    0.12356E+00   -0.27331E-01 14992   0.107E+01    0.203E+00
DAV:  14    -0.531821919958E+03   -0.20797E-01   -0.57741E-01 17608   0.449E+00    0.170E+00
DAV:  15    -0.531812330694E+03    0.95893E-02   -0.57899E-02 16196   0.250E+00    0.120E+00
DAV:  16    -0.531798239300E+03    0.14091E-01   -0.41860E-02 16584   0.184E+00    0.557E-01
DAV:  17    -0.531794196429E+03    0.40429E-02   -0.13795E-02 17516   0.944E-01    0.280E-01
DAV:  18    -0.531791067379E+03    0.31291E-02   -0.42316E-03 16776   0.532E-01    0.195E-01
DAV:  19    -0.531788439701E+03    0.26277E-02   -0.36988E-03 16868   0.365E-01    0.125E-01
DAV:  20    -0.531785845931E+03    0.25938E-02   -0.36133E-03 17080   0.635E-01    0.143E-01
DAV:  21    -0.531786488015E+03   -0.64208E-03   -0.75889E-03 16104   0.279E-01    0.120E-01
DAV:  22    -0.531786460059E+03    0.27956E-04   -0.41741E-04 14680   0.183E-01    0.116E-01
DAV:  23    -0.531786421930E+03    0.38129E-04   -0.32412E-05  8128   0.691E-02    0.989E-02
DAV:  24    -0.531786414636E+03    0.72943E-05   -0.80579E-04 14544   0.124E-01    0.581E-02
DAV:  25    -0.531786398807E+03    0.15828E-04   -0.10462E-04  9160   0.870E-02    0.479E-02
DAV:  26    -0.531786390899E+03    0.79085E-05   -0.13422E-05  6344   0.369E-02
   1 F= -.53178639E+03 E0= -.53178639E+03  d E =-.376877E-55  mag=    24.0002

VASP's OUTCAR for state S2, positions and forces, with the atoms in the order Cl Cl Cl Cl Cl Cl Cl Cl Cl Cl Cl Cl Cl Cl Cl Cl Cl Cl Cl Cl Cl Cl Cl Cl Cl Cl Cl Cl Cl Cl Cl Cl Cl Cl Cl Cl Cl Cl Cl Cl Cr Cr Cr Cr Cr Cr Cr Cr Sn Sn Sn Sn:
 POSITION                                       TOTAL-FORCE (eV/Angst)
 -----------------------------------------------------------------------------------
      8.21380      5.30134     10.39011         0.007058     -0.000032      0.003300
      0.38556      5.28249      4.05428        -0.007796      0.000202     -0.002822
     -0.31010      0.14999      6.93669        -0.007113     -0.000031     -0.003353
     10.35637      0.16884      1.71492         0.007816      0.000049      0.002786
      5.29343      1.58175      7.78488         0.003517      0.004325      0.001103
      2.97117      8.16269      7.05470        -0.005703      0.002408     -0.002377
      6.71079     -1.23966      2.00317         0.003636     -0.005458      0.000670
      7.85379      1.83048      0.00454         0.002163      0.002555      0.000531
      2.61236      3.88725      9.54490        -0.003636     -0.005458     -0.000670
      6.43446     -1.49045      5.78099         0.002220     -0.002470      0.000973
      5.76429      5.32395      7.42681         0.004918     -0.003832     -0.001019
      4.38737      2.41956      1.27237        -0.004414     -0.000849     -0.003042
     10.43132      3.50897      1.56610         0.009765     -0.006397     -0.000184
      0.35473      8.59973      4.24117        -0.010284     -0.006262     -0.001921
      0.31142      1.94302      4.20379        -0.009645      0.006384      0.000038
     10.38766     -3.14849      1.52831         0.010707      0.006227      0.001992
      8.28746     -1.63230     10.20136         0.011177     -0.005056      0.000415
     -0.36224      3.47188      7.11636        -0.009838     -0.006809     -0.002093
     -0.38325      7.08372      7.12541        -0.010924      0.005175     -0.000517
      8.26634      1.97948     10.21042         0.009679      0.006730      0.002103
      9.63325      5.27690      4.61138         0.007113     -0.000031      0.003353
     -1.03322      5.29576      9.83315        -0.007816      0.000049     -0.002786
      1.10935      0.17443      1.15796        -0.007058     -0.000032     -0.003300
      8.93760      0.15558      7.49379         0.007796      0.000202      0.002822
      2.14617      0.14275      9.88958        -0.005045      0.004594      0.001357
      1.46936      6.95740     11.54353        -0.002163      0.002555     -0.000531
      4.02972      6.70866      3.76318        -0.003517      0.004325     -0.001103
      6.35198      3.03578      4.49337         0.005703      0.002408      0.002377
      3.55886      0.19704      4.12125        -0.004918     -0.003832      0.001019
      7.17698      5.26967      1.65848         0.005045      0.004594     -0.001357
      4.93578     -2.70735     10.27569         0.004414     -0.000849      0.003042
      2.88869      3.63646      5.76708        -0.002220     -0.002470     -0.000973
      8.96842      3.47281      7.30689         0.010284     -0.006262      0.001921
     -1.10816      8.63589      9.98196        -0.009765     -0.006397      0.000184
     -1.06451      1.97842     10.01976        -0.010707      0.006227     -0.001992
      9.01173     -3.18389      7.34427         0.009645      0.006384     -0.000038
      9.68539     -1.65503      4.43170         0.009838     -0.006809      0.002093
      1.03569      3.49461      1.34670        -0.011177     -0.005056     -0.000415
      1.05681      7.10639      1.33764        -0.009679      0.006730     -0.002103
      9.70640      1.95681      4.42265         0.010924      0.005175      0.000517
     -0.69685      6.99895      2.88828        -0.001095     -0.001468     -0.000101
     -1.41924      8.69498      5.77866         0.000000      0.002370      0.000000
     -2.11586      3.57907      8.66701        -0.000707      0.000975      0.000126
      0.00000      1.88310      0.00000         0.000000     -0.002500     -0.000000
     10.02000      1.87204      8.65979         0.001095     -0.001468      0.000101
      0.00000      8.71776      0.00000         0.000000      0.004835      0.000000
     11.43901     -1.54784      2.88106         0.000707      0.000975     -0.000126
     -1.41924      1.86041      5.77866         0.000000     -0.005168     -0.000000
      4.23746     -1.73279      5.17395         0.000878     -0.003732     -0.002382
      2.81939      2.07029     10.95000         0.000177      0.003004     -0.001743
      6.50376      7.19720      0.59806        -0.000177      0.003004      0.001743
      5.08569      3.39413      6.37412        -0.000878     -0.003732      0.002382
 -----------------------------------------------------------------------------------
    total drift:                                0.000710     -0.014077      0.000143
